# Searches of neighbouring compositions: KH2Pb2AuO4

DFT here is VASP in r²SCAN+rVV10. “The potential” is a learned interatomic potential.

KH4AuO4, as DFT relaxed it:
C2/m; a 3.674, b 9.308, c 6.294, α 90.0, β 93.1, γ 90.0
K 2a 0.000 0.000 0.000
H 8j 0.627 0.223 0.706
Au 2d 0.500 0.000 0.500
O 8j 0.553 0.146 0.273
K has 8 O at 2.79–2.92 Å; H has 1 O at 0.99 Å; Au has 4 O at 1.99 Å.

The relaxation of KH4AuO4 on the coarser k-mesh, printed by the script:
step   energy/eV  volume/Å³  force/(eV/Å)  pressure/GPa  cycles
   1  -104.69903    108.879         0.343         1.024       8
   2  -104.69983    106.714        0.3521         1.775      10
   3  -104.71728    107.441         0.038         0.031      10
   4  -104.71755    107.472        0.0095         -0.12      10

VASP's OSZICAR for KH4AuO4, on the final 7×5×4 k-mesh:
       N       E                     dE             d eps       ncg     rms          rms(c)
DAV:   1    -0.104711165672E+03   -0.10471E+03   -0.11579E+00  7840   0.147E+01    0.367E+00
DAV:   2    -0.104717035825E+03   -0.58702E-02   -0.10369E-01 10648   0.320E+00    0.256E+00
DAV:   3    -0.104717574479E+03   -0.53865E-03   -0.82630E-03 10188   0.149E+00    0.503E-01
DAV:   4    -0.104717506688E+03    0.67792E-04   -0.93583E-04 10408   0.523E-01    0.196E-01
DAV:   5    -0.104717419927E+03    0.86761E-04   -0.31177E-04 10772   0.246E-01    0.481E-02
DAV:   6    -0.104717433835E+03   -0.13908E-04   -0.29837E-05  9848   0.981E-02    0.216E-02
DAV:   7    -0.104717433980E+03   -0.14545E-06   -0.36040E-06  6656   0.586E-02
   1 F= -.10471743E+03 E0= -.10471743E+03  d E =-.194922E-48

KHPbO2, as DFT relaxed it:
P1; a 6.225, b 6.774, c 8.263, α 90.0, β 90.0, γ 94.4
K 0.724 0.016 0.472
K 0.723 0.516 0.572
K 0.210 0.971 0.600
K 0.210 0.471 0.443
H 0.490 0.727 0.760
H 0.876 0.267 0.217
H 0.490 0.227 0.283
H 0.877 0.767 0.826
Pb 0.781 0.638 0.154
Pb 0.781 0.138 0.889
Pb 0.292 0.388 0.879
Pb 0.292 0.888 0.164
O 0.810 0.350 0.295
O 0.811 0.850 0.749
O 0.366 0.648 0.716
O 0.366 0.148 0.328
O 0.518 0.716 0.304
O 0.018 0.290 0.725
O 0.518 0.216 0.740
O 0.018 0.790 0.319
K has 6 O at 2.62–2.94 Å; H has 1 O at 0.97 Å; Pb has 3 O at 2.15–2.29 Å.

The relaxation of KHPbO2 on the coarser k-mesh, printed by the script:
step   energy/eV  volume/Å³  force/(eV/Å)  pressure/GPa  cycles
   1  -342.04929    349.148         0.347         0.755       8
   2  -342.04189    342.207        0.3545         1.153      13
   3  -342.06947    347.568        0.3371        -0.066      11
   4  -342.02686    348.528        0.5545        -0.917      12
   5  -342.07301    347.802        0.2215        -0.053      12
   6  -342.07177    347.677        0.3366        -0.017      12
   7  -342.07625    347.902        0.1149        -0.041      11
   8   -342.0761    346.793        0.1739         0.002      12
   9  -342.07709    347.376        0.0185        -0.022      11

VASP's OSZICAR for KHPbO2, on the final 4×4×3 k-mesh:
       N       E                     dE             d eps       ncg     rms          rms(c)
DAV:   1    -0.342176580449E+03   -0.34218E+03   -0.26014E+00  7035   0.153E+01    0.234E+00
DAV:   2    -0.342075874426E+03    0.10071E+00   -0.42124E-01  9200   0.631E+00    0.939E-01
DAV:   3    -0.342076612783E+03   -0.73836E-03   -0.57476E-02  9030   0.198E+00    0.577E-01
DAV:   4    -0.342076870283E+03   -0.25750E-03   -0.80481E-03  9224   0.674E-01    0.254E-01
DAV:   5    -0.342077111012E+03   -0.24073E-03   -0.15885E-03  8824   0.321E-01    0.138E-01
DAV:   6    -0.342077127071E+03   -0.16059E-04   -0.20776E-04  8144   0.142E-01    0.998E-02
DAV:   7    -0.342077155280E+03   -0.28209E-04   -0.84243E-05  7352   0.628E-02    0.102E-02
DAV:   8    -0.342077155334E+03   -0.54366E-07   -0.75416E-06  4712   0.408E-02
   1 F= -.34207716E+03 E0= -.34207716E+03  d E =-.174500E-38

KH3PbO3, as DFT relaxed it:
P212121; a 5.384, b 7.410, c 10.621, α 90.0, β 90.0, γ 90.0
K 4a 0.707 0.622 0.441
H 4a 0.022 0.914 0.287
H 4a 0.758 0.674 0.194
H 4a 0.309 0.517 0.878
Pb 4a 0.299 0.632 0.121
O 4a 0.155 0.391 0.225
O 4a 0.708 0.949 0.543
O 4a 0.692 0.558 0.165
K has 6 O at 2.65–2.96 Å; H has 1 O at 0.98 Å; Pb has 3 O at 2.21–2.24 Å.

The relaxation of KH3PbO3 on the coarser k-mesh, printed by the script:
step   energy/eV  volume/Å³  force/(eV/Å)  pressure/GPa  cycles
   1  -406.40558    428.624        0.4534         0.702      10
   2  -406.40426    420.104        0.4758         1.244      11
   3  -406.45383    425.553        0.0434        -0.111      11
   4  -406.45216    422.701        0.0583        -0.105      12
   5  -406.45755     423.74        0.0125             0      10

VASP's OSZICAR for KH3PbO3, on the final 4×3×2 k-mesh:
       N       E                     dE             d eps       ncg     rms          rms(c)
DAV:   1    -0.406648718781E+03   -0.40665E+03   -0.60117E+00  4640   0.200E+01    0.322E+00
DAV:   2    -0.406449934561E+03    0.19878E+00   -0.63502E-01  5608   0.799E+00    0.976E-01
DAV:   3    -0.406461780711E+03   -0.11846E-01   -0.17050E-01  5472   0.187E+00    0.601E-01
DAV:   4    -0.406460012740E+03    0.17680E-02   -0.19599E-02  5640   0.108E+00    0.325E-01
DAV:   5    -0.406460334615E+03   -0.32188E-03   -0.56172E-03  4848   0.352E-01    0.150E-01
DAV:   6    -0.406460023835E+03    0.31078E-03   -0.71090E-04  5728   0.219E-01    0.104E-01
DAV:   7    -0.406460038763E+03   -0.14928E-04   -0.45207E-04  4896   0.107E-01    0.365E-02
DAV:   8    -0.406460038221E+03    0.54208E-06   -0.29117E-05  3080   0.649E-02
   1 F= -.40646004E+03 E0= -.40646004E+03  d E =-.278901E-26

KH3Pb2O4, as DFT relaxed it:
Cm; a 22.762, b 4.581, c 5.643, α 90.0, β 99.1, γ 90.0
K 2a 0.124 0.500 0.990
K 2a 0.047 0.000 0.366
H 4b 0.149 0.678 0.458
H 2a 0.968 0.500 0.983
H 4b 0.026 0.823 0.901
H 2a 0.202 0.000 0.307
Pb 2a 0.893 0.000 0.900
Pb 2a 0.276 0.500 0.328
Pb 2a 0.898 0.500 0.385
Pb 2a 0.270 0.000 0.803
O 2a 0.160 0.000 0.324
O 2a 0.297 0.500 0.733
O 2a 0.010 0.500 0.038
O 2a 0.372 0.500 0.285
O 2a 0.132 0.500 0.526
O 2a 0.301 0.000 0.438
O 2a 0.044 0.000 0.837
O 2a 0.367 0.000 0.981
K has 7 O at 2.63–3.05 Å; H has 1 O at 0.96–1.00 Å; Pb has 4 O at 2.23–2.42 Å.

The relaxation of KH3Pb2O4 on the coarser k-mesh, printed by the script:
step   energy/eV  volume/Å³  force/(eV/Å)  pressure/GPa  cycles
   1  -330.51672    296.544        0.4097         1.014      10
   2  -330.51989    290.638        0.4261         1.404      13
   3  -330.55625    291.369          0.11             0      12
   4  -330.52692    293.092        0.7773        -0.825      13
   5  -330.54984     291.54        0.1386        -0.089      11
   6  -330.56275    291.298         0.147        -0.036      12
   7  -330.56327    291.102        0.1085        -0.101      11
   8  -330.56538     290.77        0.0644        -0.069      11
   9   -330.5658     290.52        0.0969        -0.101      12
  10  -330.56629    290.427         0.045        -0.079      13
  11  -330.56626    290.297        0.0363        -0.053      11
  12   -330.5664    290.412         0.031        -0.066      11
  13  -330.56632    290.448        0.0097        -0.068      12

VASP's OSZICAR for KH3Pb2O4, on the final 5×4×2 k-mesh:
       N       E                     dE             d eps       ncg     rms          rms(c)
DAV:   1    -0.330603876003E+03   -0.33060E+03   -0.28595E+00  6016   0.176E+01    0.154E+00
DAV:   2    -0.330578839078E+03    0.25037E-01   -0.31797E-01  6979   0.553E+00    0.828E-01
DAV:   3    -0.330571547192E+03    0.72919E-02   -0.48540E-02  7272   0.207E+00    0.489E-01
DAV:   4    -0.330565310759E+03    0.62364E-02   -0.10076E-02  7310   0.108E+00    0.150E-01
DAV:   5    -0.330562884273E+03    0.24265E-02   -0.28854E-03  7384   0.541E-01    0.984E-02
DAV:   6    -0.330562180164E+03    0.70411E-03   -0.18835E-03  7139   0.318E-01    0.816E-02
DAV:   7    -0.330561680461E+03    0.49970E-03   -0.73344E-04  7024   0.224E-01    0.298E-02
DAV:   8    -0.330561656614E+03    0.23848E-04   -0.29360E-04  6531   0.115E-01    0.235E-02
DAV:   9    -0.330561669618E+03   -0.13005E-04   -0.10934E-04  5488   0.600E-02    0.116E-02
DAV:  10    -0.330561668888E+03    0.73072E-06   -0.75474E-06  3592   0.331E-02
   1 F= -.33056167E+03 E0= -.33056167E+03  d E =-.368017E-56

KAuO2, as DFT relaxed it:
Pmmm; a 3.017, b 3.512, c 5.797, α 90.0, β 90.0, γ 90.0
K 1g 0.000 0.500 0.500
Au 1a 0.000 0.000 0.000
O 2s 0.500 0.000 0.770
K has 8 O at 2.79 Å; Au has 4 O at 2.01 Å.

The relaxation of KAuO2 on the coarser k-mesh, printed by the script:
step  energy/eV  volume/Å³  force/(eV/Å)  pressure/GPa  cycles
   1  -72.84864     63.654        0.0593        -1.049       8
   2    -72.857     62.387         0.064        -0.118      11
   3   -72.8617     61.435        0.0064         0.109       9

VASP's OSZICAR for KAuO2, on the final 8×7×4 k-mesh:
       N       E                     dE             d eps       ncg     rms          rms(c)
DAV:   1    -0.728804565181E+02   -0.72880E+02   -0.72518E-01  5976   0.130E+01    0.535E+00
DAV:   2    -0.728614296592E+02    0.19027E-01   -0.78012E-02  8944   0.527E+00    0.238E+00
DAV:   3    -0.728612420386E+02    0.18762E-03   -0.89590E-03  8912   0.180E+00    0.147E+00
DAV:   4    -0.728608609810E+02    0.38106E-03   -0.16973E-03  8136   0.577E-01    0.150E-01
DAV:   5    -0.728608390815E+02    0.21900E-04   -0.23766E-04  8392   0.152E-01    0.108E-01
DAV:   6    -0.728608471447E+02   -0.80632E-05   -0.30749E-05  7592   0.867E-02    0.382E-02
DAV:   7    -0.728608403379E+02    0.68068E-05   -0.12850E-05  8968   0.821E-02    0.707E-03
DAV:   8    -0.728608405601E+02   -0.22217E-06   -0.29553E-06  5152   0.975E-03
   1 F= -.72860841E+02 E0= -.72860841E+02  d E =-.841211E-19

H2O, as DFT relaxed it:
Cmc21; a 4.372, b 7.630, c 7.105, α 90.0, β 90.0, γ 90.0
H 4a 0.000 0.163 0.302
H 4a 0.000 0.039 0.481
H 8b 0.682 0.267 0.517
O 4a 0.000 0.163 0.441
O 4a 0.500 0.331 0.564
H has 1 O at 0.99 Å.

The relaxation of H2O on the coarser k-mesh, printed by the script:
step  energy/eV  volume/Å³  force/(eV/Å)  pressure/GPa  cycles
   1  -63.08097    115.137          0.06         0.472       7
   2  -63.08479    117.455        0.0548         0.079      10
   3  -63.08532    117.931        0.0107        -0.113       9
   4   -63.0854    118.515        0.0134        -0.243       9

VASP's OSZICAR for H2O, on the final 6×6×3 k-mesh:
       N       E                     dE             d eps       ncg     rms          rms(c)
DAV:   1    -0.630840314307E+02   -0.63084E+02   -0.77588E-01  2688   0.951E+00    0.685E-01
DAV:   2    -0.630844280064E+02   -0.39658E-03   -0.19277E-02  3584   0.803E-01    0.375E-01
DAV:   3    -0.630847785901E+02   -0.35058E-03   -0.95880E-04  3168   0.193E-01    0.127E-01
DAV:   4    -0.630849623459E+02   -0.18376E-03   -0.28770E-04  3584   0.969E-02    0.163E-02
DAV:   5    -0.630849849061E+02   -0.22560E-04   -0.18490E-05  3344   0.360E-02    0.432E-03
DAV:   6    -0.630849869366E+02   -0.20304E-05   -0.23791E-06  2912   0.909E-03
   1 F= -.63084987E+02 E0= -.63084987E+02  d E =-.837076E-17

PbO, as DFT relaxed it:
P4/nmm (origin choice 1); a 3.985, b 3.985, c 5.025, α 90.0, β 90.0, γ 90.0
Pb 2c 0.500 0.000 0.236
O 2a 0.500 0.500 0.000
Pb has 4 O at 2.32 Å.

The relaxation of PbO on the coarser k-mesh, printed by the script:
step   energy/eV  volume/Å³  force/(eV/Å)  pressure/GPa  cycles
   1  -127.69711     84.921        0.1228        -0.824       8
   2   -127.7068     83.228        0.1306        -0.402      10
   3  -127.71627     79.609        0.0481         0.247      10
   4  -127.71657     79.813        0.0018         0.007      11

VASP's OSZICAR for PbO, on the final 6×6×5 k-mesh:
       N       E                     dE             d eps       ncg     rms          rms(c)
DAV:   1    -0.127782765777E+03   -0.12778E+03   -0.16720E+00  4128   0.115E+01    0.154E+00
DAV:   2    -0.127721828173E+03    0.60938E-01   -0.56727E-01  5248   0.476E+00    0.696E-01
DAV:   3    -0.127719608908E+03    0.22193E-02   -0.31322E-02  4032   0.145E+00    0.335E-01
DAV:   4    -0.127719691571E+03   -0.82663E-04   -0.67646E-03  4784   0.773E-01    0.940E-02
DAV:   5    -0.127719535578E+03    0.15599E-03   -0.10456E-03  4816   0.357E-01    0.335E-02
DAV:   6    -0.127719552186E+03   -0.16608E-04   -0.11076E-04  4112   0.795E-02    0.119E-02
DAV:   7    -0.127719550943E+03    0.12428E-05   -0.59169E-06  4224   0.252E-02    0.138E-03
DAV:   8    -0.127719551588E+03   -0.64425E-06   -0.41376E-07  2656   0.421E-03
   1 F= -.12771955E+03 E0= -.12771955E+03  d E =-.124540E-24

KHO, as DFT relaxed it:
Cmc21; a 3.889, b 10.329, c 3.945, α 90.0, β 90.0, γ 90.0
K 4a 0.000 0.639 0.239
H 4a 0.000 0.968 0.097
O 4a 0.000 0.896 0.258
K has 7 O at 2.65–3.18 Å; H has 1 O at 0.98 Å.

The relaxation of KHO on the coarser k-mesh, printed by the script:
step  energy/eV  volume/Å³  force/(eV/Å)  pressure/GPa  cycles
   1  -43.54634     81.454        0.0363        -0.805       7
   2  -43.55286     79.832        0.0615        -0.328       9
   3  -43.55274     78.705        0.0592         0.246      10
   4  -43.55357     79.083        0.0233        -0.081      11
   5  -43.55378     79.222        0.0044        -0.067      10

VASP's OSZICAR for KHO, on the final 6×6×5 k-mesh:
       N       E                     dE             d eps       ncg     rms          rms(c)
DAV:   1    -0.435585481377E+02   -0.43559E+02   -0.62304E-01  4616   0.876E+00    0.134E+00
DAV:   2    -0.435543648831E+02    0.41833E-02   -0.38027E-02  6960   0.201E+00    0.520E-01
DAV:   3    -0.435539422779E+02    0.42261E-03   -0.22253E-03  6408   0.392E-01    0.309E-01
DAV:   4    -0.435539703990E+02   -0.28121E-04   -0.79814E-04  6560   0.297E-01    0.137E-01
DAV:   5    -0.435539970510E+02   -0.26652E-04   -0.64139E-05  6680   0.696E-02    0.903E-02
DAV:   6    -0.435540062783E+02   -0.92273E-05   -0.19459E-05  5608   0.400E-02    0.178E-02
DAV:   7    -0.435540030876E+02    0.31908E-05   -0.67748E-06  6096   0.306E-02    0.876E-03
DAV:   8    -0.435540034322E+02   -0.34460E-06   -0.44200E-07  3416   0.696E-03
   1 F= -.43554003E+02 E0= -.43554003E+02  d E =-.114118E-23

The lowest states of the two searches for KH2AuO2, in the potential:
group    atoms  Å³/atom  meV/atom
P-1         12    12.83       0.0
P-1         24    12.84       0.0
P-1         12    13.60       0.1
P-1         12    13.59       0.1
C2/m        12    12.50       0.2
P1          24    12.85       0.7
P212121     24    13.82       1.0
P21/c       24    13.82       1.0
P21/c       24    13.83       1.0
Pc          12    12.85       1.4
C2          36    13.58       1.5
P1          24    13.55       1.9

The lowest of them:
P-1; a 3.684, b 6.209, c 7.041, α 89.8, β 88.4, γ 73.0
K 2i 0.794 0.746 0.871
H 2i 0.763 0.812 0.251
H 2i 0.322 0.699 0.209
Au 1b 0.000 0.000 0.500
Au 1h 0.500 0.500 0.500
O 2i 0.554 0.574 0.222
O 2i 0.881 0.933 0.230
K has 6 O at 2.69–2.90 Å; H has 1 O at 0.98 Å; Au has 2 O at 2.03 Å.

The lowest states of the two searches for KH4AuO4, in the potential:
group  atoms  Å³/atom  meV/atom
C2/m      10    10.89       0.0
C2/m      10    10.89       0.0
Cmcm      20    10.89       0.1
Cm        20    10.90       1.5
Cm        20    10.90       1.5
Pban      20    10.92       2.0
Pban      20    10.92       2.0
Amm2      10    10.91       2.9
Amm2      10    10.91       2.9
Pbam      20    10.91       3.9
Pbam      20    10.90       3.9
P1        20    11.10       7.6

The lowest of them:
C2/m; a 3.688, b 9.361, c 6.314, α 90.0, β 92.7, γ 90.0
K 2a 0.000 0.000 0.000
H 8j 0.621 0.221 0.705
Au 2d 0.500 0.000 0.500
O 8j 0.555 0.144 0.275
K has 8 O at 2.79–2.95 Å; H has 1 O at 0.98 Å; Au has 4 O at 1.98 Å.

The lowest states of the two searches for KPb2AuO3, in the potential:
group  atoms  Å³/atom  meV/atom
Pnma      28    19.59       0.0
P21/c     14    19.44       1.7
P1        28    19.73       2.9
P21       14    19.67       5.8
P1        14    19.71       8.5
P1        14    19.54       8.6
P1        28    19.75       9.3
P1        14    19.45      10.4
Pc        28    19.61      11.0
P21       14    19.26      11.0
Pc        28    19.36      11.1
P1        28    19.67      11.8

The lowest of them:
Pnma; a 5.676, b 16.491, c 5.859, α 90.0, β 90.0, γ 90.0
K 4c 0.016 0.250 0.010
Pb 8d 0.510 0.117 0.987
Au 4a 0.500 0.000 0.500
O 8d 0.889 0.393 0.876
O 4c 0.014 0.250 0.508
K has 6 O at 2.58–2.94 Å; Pb has 3 O at 2.20–2.25 Å; Au has 2 O at 2.02 Å.

The lowest states of the two searches for KPbAuO2, in the potential:
group  atoms  Å³/atom  meV/atom
P-1       30    19.79       0.0
P1        30    19.76       1.4
P-1       10    19.77       2.1
P1        30    19.70       4.2
P1        20    19.54       4.4
P21       10    19.61       4.7
P21       10    19.60       4.7
P21/c     20    19.59       4.9
P-1       10    19.83       5.2
Cc        10    19.53       5.2
P21/c     20    19.85       5.2
P1        20    19.57       5.4

The lowest of them:
P-1; a 5.596, b 5.607, c 19.094, α 87.5, β 82.7, γ 88.8
K 2i 0.864 0.234 0.768
K 2i 0.303 0.233 0.898
K 2i 0.041 0.751 0.436
Pb 2i 0.800 0.736 0.889
Pb 2i 0.348 0.742 0.774
Pb 2i 0.472 0.740 0.558
Au 2i 0.411 0.228 0.663
Au 2i 0.895 0.740 0.669
Au 2i 0.218 0.705 0.996
O 2i 0.361 0.129 0.765
O 2i 0.196 0.754 0.892
O 2i 0.953 0.731 0.771
O 2i 0.787 0.347 0.899
O 2i 0.543 0.656 0.440
O 2i 0.856 0.745 0.567
K has 5 O at 2.59–2.97 Å; Pb has 3 O at 2.17–2.32 Å; Au has 2 O at 1.99–2.02 Å.

The lowest states of the two searches for KH2PbAuO3, in the potential:
group  atoms  Å³/atom  meV/atom
P1        24    16.30       0.0
P1        24    16.24       1.2
P-1       16    15.99       3.4
P-1       16    15.99       3.4
P-1       16    15.29       6.7
P-1       16    15.29       6.7
P1        24    16.57       8.0
P1        32    15.24       8.3
P1        16    16.25       9.2
P1         8    15.41       9.5
Cc        16    15.49      10.0
P1        32    16.03      10.3

The lowest of them:
P1; a 6.242, b 7.805, c 8.995, α 82.4, β 74.7, γ 67.8
K 0.860 0.452 0.227
K 0.139 0.447 0.574
K 0.433 0.438 0.915
H 0.917 0.207 0.721
H 0.938 0.445 0.881
H 0.773 0.211 0.043
H 0.392 0.433 0.224
H 0.129 0.168 0.406
H 0.673 0.420 0.555
Pb 0.756 0.827 0.879
Pb 0.208 0.815 0.220
Pb 0.439 0.799 0.572
Au 0.179 0.007 0.886
Au 0.600 0.010 0.227
Au 0.869 0.996 0.538
O 0.935 0.236 0.817
O 0.411 0.778 0.967
O 0.976 0.539 0.920
O 0.663 0.241 0.143
O 0.533 0.779 0.310
O 0.236 0.525 0.262
O 0.970 0.217 0.469
O 0.778 0.777 0.626
O 0.518 0.499 0.610
K has 5 or 6 O at 2.65–3.11 Å; H has 1 O at 0.97 Å; Pb has 3 O at 2.18–2.32 Å; Au has 2 O at 2.00–2.02 Å.

The lowest states of the two searches for KH4Pb2AuO5, in the potential:
group    atoms  Å³/atom  meV/atom
P1          13    14.36       0.0
P212121     52    13.80       0.3
P1          26    14.06       0.5
P1          13    14.50       0.5
P1          13    14.58       0.5
P1          26    14.07       0.5
P1          52    13.83       1.4
P1          13    15.05       2.1
C2/c        26    13.34       2.7
P1          52    14.89       3.0
P1          13    14.55       3.9
P1          13    14.14       4.9

The lowest of them:
P1; a 5.527, b 5.918, c 7.001, α 102.0, β 102.0, γ 117.2
K 0.246 0.001 0.416
H 0.878 0.352 0.973
H 0.794 0.175 0.220
H 0.105 0.726 0.976
H 0.382 0.009 0.876
Pb 0.464 0.492 0.093
Pb 0.778 0.854 0.759
Au 0.046 0.422 0.597
O 0.944 0.733 0.007
O 0.333 0.130 0.827
O 0.720 0.150 0.334
O 0.373 0.680 0.868
O 0.952 0.244 0.019
K has 3 O at 2.58–2.70 Å; H has 1 O at 0.97–0.98 Å; Pb has 4 O at 2.20–2.64 Å; Au has 2 O at 1.99–2.01 Å.

The lowest of them:
C2/c; a 9.814, b 5.605, c 10.617, α 90.0, β 101.6, γ 90.0
K 4e 0.000 0.222 0.250
Pb 8f 0.640 0.757 0.621
Au 4c 0.750 0.250 0.500
O 8f 0.746 0.898 0.170
O 8f 0.824 0.562 0.575
K has 6 O at 2.58–3.06 Å; Pb has 4 O at 2.21–2.43 Å; Au has 4 O at 1.99–2.00 Å.

The lowest states of the two searches for HPbAuO2, in the potential:
group  atoms  Å³/atom  meV/atom
P21/m     10    14.88       0.0
P21/m     10    14.89       0.0
P1        20    14.76       7.9
P-1       10    14.99      10.2
P-1       10    14.99      10.2
P1        20    15.05      11.1
P1        20    15.17      12.2
P1        20    15.24      12.4
P1        20    14.86      14.0
P1        20    15.03      14.2
P1        20    15.04      17.3
P1        30    15.02      17.3

The lowest of them:
P21/m; a 6.170, b 3.736, c 6.610, α 90.0, β 102.5, γ 90.0
H 2e 0.976 0.750 0.900
Pb 2e 0.760 0.250 0.573
Au 2e 0.314 0.250 0.891
O 2e 0.582 0.750 0.375
O 2e 0.184 0.250 0.148
H has 1 O at 0.97 Å; Pb has 5 O at 2.20–2.60 Å; Au has 2 O at 2.00–2.03 Å.

The lowest states of the two searches for PbAu2O2, in the potential:
group   atoms  Å³/atom  meV/atom
C2/c       10    17.05       0.0
C2/c       10    17.05       0.0
P-1        30    16.92      13.6
P-1        30    17.42      17.4
P21/c      20    16.87      18.8
P-1        30    17.25      26.4
C2/c       30    16.92      26.8
P-1        30    17.25      27.3
C2         30    17.12      36.5
P43212     20    16.93      43.6
P1         30    16.97      46.3
P-1        30    16.47      59.5

The lowest of them:
C2/c; a 8.371, b 8.965, c 5.975, α 90.0, β 130.5, γ 90.0
Pb 4e 0.500 0.876 0.250
Au 4c 0.250 0.250 0.000
Au 4a 0.000 0.000 0.000
O 8f 0.306 0.061 0.232
Pb has 4 O at 2.27–2.45 Å; Au has 2 O at 2.04–2.05 Å.

The lowest states of the two searches for KHPbO2, in the potential:
group  atoms  Å³/atom  meV/atom
P1        20    17.46       0.0
Pc        20    17.46       0.0
P21/c     20    17.27       1.8
P21/c     20    17.27       1.8
P-1       20    17.26       1.8
P-1       20    17.26       1.8
P1        40    17.43       3.7
P1        40    17.38       4.3
P1        20    17.52       6.0
P1        20    17.43       7.0
P1        20    17.43       7.0
P-1       20    18.91       8.6

The lowest of them:
P1; a 6.202, b 6.833, c 8.270, α 90.0, β 89.9, γ 85.0
K 0.732 0.979 0.529
K 0.732 0.479 0.428
K 0.215 0.035 0.395
K 0.214 0.535 0.561
H 0.489 0.278 0.243
H 0.861 0.726 0.788
H 0.487 0.778 0.713
H 0.863 0.227 0.169
Pb 0.780 0.358 0.843
Pb 0.782 0.858 0.113
Pb 0.296 0.614 0.125
Pb 0.294 0.114 0.832
O 0.804 0.643 0.707
O 0.806 0.144 0.250
O 0.367 0.360 0.287
O 0.366 0.860 0.669
O 0.521 0.280 0.695
O 0.021 0.715 0.277
O 0.522 0.780 0.262
O 0.020 0.214 0.679
K has 6 O at 2.63–2.96 Å; H has 1 O at 0.96–0.97 Å; Pb has 3 O at 2.13–2.27 Å.

The lowest states of the two searches for KH3Pb2O4, in the potential:
group  atoms  Å³/atom  meV/atom
Cm        20    14.83       0.0
P1        20    14.62       7.4
P1        20    14.47       7.5
P1        40    14.73       8.0
P1        40    14.95       8.0
P1        20    14.94       8.0
Pc        20    14.64       9.3
P1        20    14.58      11.0
Pc        20    14.51      12.5
P1        20    14.82      12.7
P1        40    14.76      13.4
P1        20    14.84      14.0

The lowest of them:
P1; a 4.557, b 5.625, c 11.998, α 79.3, β 79.1, γ 90.0
K 0.860 0.987 0.518
K 0.284 0.347 0.667
H 0.709 0.458 0.465
H 0.064 0.458 0.465
H 0.707 0.997 0.820
H 0.436 0.878 0.716
H 0.434 0.292 0.369
H 0.084 0.878 0.716
Pb 0.126 0.926 0.983
Pb 0.012 0.336 0.212
Pb 0.629 0.405 0.978
Pb 0.509 0.810 0.218
O 0.394 0.307 0.449
O 0.035 0.742 0.165
O 0.749 0.035 0.737
O 0.103 0.299 0.029
O 0.873 0.533 0.492
O 0.537 0.447 0.162
O 0.275 0.808 0.685
O 0.601 0.998 0.033
K has 7 O at 2.62–3.12 Å; H has 1 O at 0.96–0.99 Å; Pb has 4 O at 2.20–2.41 Å.

The lowest states of the two searches for KH3PbO3, in the potential:
group    atoms  Å³/atom  meV/atom
P212121     32    13.39       0.0
P-1         16    12.96       1.2
P1          32    13.46       3.6
P21         16    12.97       3.8
P1          32    13.60       5.4
P1          32    13.48       5.5
P1          32    13.59       6.8
P21         16    13.29       7.6
P1          16    13.14       8.2
P1          16    13.15       8.2
P1          32    13.24       8.6
P1          16    13.16       8.8

The lowest of them:
P212121; a 5.400, b 7.432, c 10.679, α 90.0, β 90.0, γ 90.0
K 4a 0.707 0.620 0.438
H 4a 0.017 0.912 0.285
H 4a 0.755 0.671 0.191
H 4a 0.307 0.513 0.882
Pb 4a 0.301 0.628 0.121
O 4a 0.161 0.394 0.226
O 4a 0.707 0.946 0.539
O 4a 0.688 0.555 0.164
K has 6 O at 2.65–2.96 Å; H has 1 O at 0.97–0.98 Å; Pb has 3 O at 2.19–2.21 Å.
